# A search for the whole electrode reaction for F1-1: Mg2SbP3O12

Its self-consistent runs, the preliminary ones and those for corrections included. Energies and band edges depend on the cutoff and k-points, and different programs and functionals share no zero
| Program | Functional | Cutoff (eV) | Cell | Å³/atom | k-points | Energy (eV) | Pressure (GPa) | Largest force (eV/Å) |
| --- | --- | --- | --- | --- | --- | --- | --- | --- |
| VASP | r2scan+rvv10 (spin) | 500 | Mg8P8O28 | 10.971 | 6 | −388.60160 |  | 0.1487 |
| VASP | r2scan+rvv10 | 600 | Mg8P8O28 | 10.720 | 4 | −388.78906 | 0.082 | 0.0201 |
| VASP | r2scan+rvv10 | 600 | Mg8P8O28 | 10.720 | 20 | −388.79124 | 0.060 | 0.0216 |
| VASP | r2scan+rvv10 (spin) | 500 | Sb2P2O10 | 12.502 | 12 | −153.68007 |  | 0.0448 |
| VASP | r2scan+rvv10 | 600 | Sb2P2O10 | 12.291 | 10 | −153.72319 | 0.168 | 0.0163 |
| VASP | r2scan+rvv10 | 600 | Sb2P2O10 | 12.291 | 44 | −153.72470 | 0.151 | 0.0181 |
| VASP | r2scan+rvv10 (spin) | 500 | Li2O1 | 7.961 | 16 | −19.90133 |  | 0.0000 |
| VASP | r2scan+rvv10 | 600 | Li2O1 | 7.968 | 10 | −19.90801 | 0.002 | 0.0000 |
| VASP | r2scan+rvv10 | 600 | Li2O1 | 7.968 | 35 | −19.90823 | 0.003 | 0.0000 |
| VASP | r2scan+rvv10 (spin) | 500 | Li6P2 | 14.714 | 10 | −48.40952 |  | 0.0117 |
| VASP | r2scan+rvv10 | 600 | Li6P2 | 14.565 | 8 | −48.41711 | 0.006 | 0.0061 |
| VASP | r2scan+rvv10 | 600 | Li6P2 | 14.565 | 24 | −48.44381 | −0.128 | 0.0093 |
| VASP | r2scan+rvv10 (spin) | 500 | Li6Sb2 | 19.622 | 8 | −80.78822 |  | 0.0083 |
| VASP | r2scan+rvv10 | 600 | Li6Sb2 | 19.626 | 8 | −80.82006 | −0.002 | 0.0026 |
| VASP | r2scan+rvv10 | 600 | Li6Sb2 | 19.626 | 24 | −80.86801 | −0.195 | 0.0036 |
| VASP | r2scan+rvv10 (spin) | 500 | Mg1O1 | 9.263 | 16 | −15.89598 |  | 0.0000 |
| VASP | r2scan+rvv10 | 600 | Mg1O1 | 9.173 | 16 | −15.89379 | 0.041 | 0.0000 |
| VASP | r2scan+rvv10 | 600 | Mg1O1 | 9.173 | 47 | −15.89402 | 0.042 | 0.0000 |
